# Phonons of S23 in DFT: NaB4SbF16

Calculated with VASP (r²SCAN+rVV10) and phonopy.

## The displacements

| Run | Atom | Displacement (Å) | Energy above the undisplaced cell (meV) | Restoring force over displacement (eV/Å²) | Electronic steps |
| --- | --- | --- | --- | --- | --- |
| 1 | B 1 | 0.0142 0.0042 0.0134 | 5.73 | 29.128 | 11 |
| 2 | B 1 | 0.0064 −0.0149 −0.0118 | 8.22 | 41.181 | 11 |
| 3 | B 1 | 0.0151 0.0072 −0.0110 | 6.43 | 31.575 | 11 |
| 4 | B 5 | 0.0142 0.0042 0.0134 | 8.55 | 42.012 | 11 |
| 5 | B 5 | 0.0064 −0.0149 −0.0118 | 3.70 | 18.613 | 11 |
| 6 | B 5 | 0.0151 0.0072 −0.0110 | 9.14 | 46.208 | 11 |
| 7 | B 9 | 0.0142 0.0042 0.0134 | 6.55 | 33.405 | 10 |
| 8 | B 9 | 0.0064 −0.0149 −0.0118 | 8.03 | 40.752 | 10 |
| 9 | B 9 | 0.0151 0.0072 −0.0110 | 8.43 | 42.107 | 10 |
| 10 | B 13 | 0.0142 0.0042 0.0134 | 5.93 | 29.130 | 11 |
| 11 | B 13 | 0.0064 −0.0149 −0.0118 | 9.04 | 46.218 | 11 |
| 12 | B 13 | 0.0151 0.0072 −0.0110 | 7.34 | 36.157 | 11 |
| 13 | F 17 | 0.0142 0.0042 0.0134 | 1.65 | 7.947 | 11 |
| 14 | F 17 | 0.0064 −0.0149 −0.0118 | 2.30 | 10.915 | 11 |
| 15 | F 17 | 0.0151 0.0072 −0.0110 | 6.70 | 32.184 | 11 |
| 16 | F 21 | 0.0142 0.0042 0.0134 | 2.47 | 13.345 | 11 |
| 17 | F 21 | 0.0064 −0.0149 −0.0118 | 1.61 | 7.732 | 11 |
| 18 | F 21 | 0.0151 0.0072 −0.0110 | 3.09 | 16.126 | 11 |
| 19 | F 25 | 0.0142 0.0042 0.0134 | 2.03 | 9.634 | 11 |
| 20 | F 25 | 0.0064 −0.0149 −0.0118 | 2.48 | 12.032 | 11 |
| 21 | F 25 | 0.0151 0.0072 −0.0110 | 4.99 | 24.564 | 11 |
| 22 | F 29 | 0.0142 0.0042 0.0134 | 2.29 | 11.170 | 11 |
| 23 | F 29 | 0.0064 −0.0149 −0.0118 | 2.20 | 10.715 | 11 |
| 24 | F 29 | 0.0151 0.0072 −0.0110 | 1.61 | 8.175 | 10 |
| 25 | F 33 | 0.0142 0.0042 0.0134 | 2.17 | 11.347 | 11 |
| 26 | F 33 | 0.0064 −0.0149 −0.0118 | 3.77 | 18.239 | 11 |
| 27 | F 33 | 0.0151 0.0072 −0.0110 | 4.92 | 25.682 | 11 |
| 28 | F 37 | 0.0142 0.0042 0.0134 | 6.52 | 34.725 | 11 |
| 29 | F 37 | 0.0064 −0.0149 −0.0118 | 1.71 | 7.885 | 11 |
| 30 | F 37 | 0.0151 0.0072 −0.0110 | 2.15 | 10.991 | 11 |
| 31 | F 41 | 0.0142 0.0042 0.0134 | 1.91 | 9.777 | 11 |
| 32 | F 41 | 0.0064 −0.0149 −0.0118 | 2.98 | 15.127 | 11 |
| 33 | F 41 | 0.0151 0.0072 −0.0110 | 1.06 | 5.110 | 11 |
| 34 | F 45 | 0.0142 0.0042 0.0134 | 3.02 | 16.015 | 11 |
| 35 | F 45 | 0.0064 −0.0149 −0.0118 | 1.54 | 7.714 | 11 |
| 36 | F 45 | 0.0151 0.0072 −0.0110 | 2.69 | 14.009 | 11 |
| 37 | F 49 | 0.0142 0.0042 0.0134 | 1.25 | 5.523 | 11 |
| 38 | F 49 | 0.0064 −0.0149 −0.0118 | 3.95 | 18.176 | 11 |
| 39 | F 49 | 0.0151 0.0072 −0.0110 | 5.44 | 23.006 | 11 |
| 40 | F 53 | 0.0142 0.0042 0.0134 | 3.07 | 15.191 | 11 |
| 41 | F 53 | 0.0064 −0.0149 −0.0118 | 4.51 | 23.253 | 11 |
| 42 | F 53 | 0.0151 0.0072 −0.0110 | 1.43 | 6.400 | 11 |
| 43 | F 57 | 0.0142 0.0042 0.0134 | 2.04 | 10.285 | 11 |
| 44 | F 57 | 0.0064 −0.0149 −0.0118 | 7.05 | 34.667 | 11 |
| 45 | F 57 | 0.0151 0.0072 −0.0110 | 1.29 | 6.889 | 11 |
| 46 | F 61 | 0.0142 0.0042 0.0134 | 1.24 | 7.603 | 11 |
| 47 | F 61 | 0.0064 −0.0149 −0.0118 | 1.98 | 8.876 | 10 |
| 48 | F 61 | 0.0151 0.0072 −0.0110 | 4.52 | 26.270 | 40 |
| 49 | F 65 | 0.0142 0.0042 0.0134 | 5.69 | 25.898 | 11 |
| 50 | F 65 | 0.0064 −0.0149 −0.0118 | 4.53 | 25.585 | 10 |
| 51 | F 65 | 0.0151 0.0072 −0.0110 | 1.18 | 6.147 | 10 |
| 52 | F 69 | 0.0142 0.0042 0.0134 | 3.00 | 14.327 | 11 |
| 53 | F 69 | 0.0064 −0.0149 −0.0118 | 0.97 | 5.197 | 11 |
| 54 | F 69 | 0.0151 0.0072 −0.0110 | 2.82 | 14.291 | 11 |
| 55 | F 73 | 0.0142 0.0042 0.0134 | 1.07 | 5.210 | 11 |
| 56 | F 73 | 0.0064 −0.0149 −0.0118 | 0.81 | 4.193 | 11 |
| 57 | F 73 | 0.0151 0.0072 −0.0110 | 1.75 | 9.695 | 11 |
| 58 | F 77 | 0.0142 0.0042 0.0134 | 2.73 | 14.084 | 11 |
| 59 | F 77 | 0.0064 −0.0149 −0.0118 | 1.74 | 8.929 | 11 |
| 60 | F 77 | 0.0151 0.0072 −0.0110 | 1.66 | 8.976 | 11 |
| 61 | Na 81 | 0.0142 0.0042 0.0134 | 0.73 | 2.144 | 11 |
| 62 | Na 81 | 0.0064 −0.0149 −0.0118 | 0.37 | 2.195 | 11 |
| 63 | Na 81 | 0.0151 0.0072 −0.0110 | 0.72 | 2.483 | 11 |
| 64 | Sb 85 | 0.0142 0.0042 0.0134 | 2.76 | 13.323 | 11 |
| 65 | Sb 85 | 0.0064 −0.0149 −0.0118 | 2.66 | 12.814 | 10 |
| 66 | Sb 85 | 0.0151 0.0072 −0.0110 | 3.61 | 17.697 | 11 |
| 67 | B 1 | −0.0142 −0.0042 −0.0134 | 5.93 | 29.149 | 10 |
| 68 | B 1 | −0.0064 0.0149 0.0118 | 7.90 | 39.500 | 11 |
| 69 | B 1 | −0.0151 −0.0072 0.0110 | 6.39 | 32.523 | 11 |
| 70 | B 5 | −0.0142 −0.0042 −0.0134 | 8.91 | 45.368 | 11 |
| 71 | B 5 | −0.0064 0.0149 0.0118 | 3.98 | 19.811 | 11 |
| 72 | B 5 | −0.0151 −0.0072 0.0110 | 8.63 | 42.706 | 11 |
| 73 | B 9 | −0.0142 −0.0042 −0.0134 | 6.48 | 31.786 | 10 |
| 74 | B 9 | −0.0064 0.0149 0.0118 | 8.40 | 41.469 | 11 |
| 75 | B 9 | −0.0151 −0.0072 0.0110 | 8.33 | 41.794 | 11 |
| 76 | B 13 | −0.0142 −0.0042 −0.0134 | 5.73 | 29.154 | 11 |
| 77 | B 13 | −0.0064 0.0149 0.0118 | 8.65 | 42.296 | 11 |
| 78 | B 13 | −0.0151 −0.0072 0.0110 | 7.25 | 36.822 | 11 |
| 79 | F 17 | −0.0142 −0.0042 −0.0134 | 1.52 | 7.914 | 11 |
| 80 | F 17 | −0.0064 0.0149 0.0118 | 2.09 | 11.076 | 11 |
| 81 | F 17 | −0.0151 −0.0072 0.0110 | 6.94 | 36.101 | 10 |
| 82 | F 21 | −0.0142 −0.0042 −0.0134 | 3.01 | 14.136 | 11 |
| 83 | F 21 | −0.0064 0.0149 0.0118 | 1.48 | 7.729 | 11 |
| 84 | F 21 | −0.0151 −0.0072 0.0110 | 3.62 | 17.478 | 11 |
| 85 | F 25 | −0.0142 −0.0042 −0.0134 | 1.82 | 9.634 | 11 |
| 86 | F 25 | −0.0064 0.0149 0.0118 | 2.27 | 11.749 | 11 |
| 87 | F 25 | −0.0151 −0.0072 0.0110 | 4.43 | 22.566 | 11 |
| 88 | F 29 | −0.0142 −0.0042 −0.0134 | 2.20 | 11.221 | 10 |
| 89 | F 29 | −0.0064 0.0149 0.0118 | 2.08 | 10.643 | 11 |
| 90 | F 29 | −0.0151 −0.0072 0.0110 | 1.64 | 8.084 | 11 |
| 91 | F 33 | −0.0142 −0.0042 −0.0134 | 2.36 | 11.308 | 10 |
| 92 | F 33 | −0.0064 0.0149 0.0118 | 3.38 | 17.521 | 11 |
| 93 | F 33 | −0.0151 −0.0072 0.0110 | 4.99 | 23.963 | 11 |
| 94 | F 37 | −0.0142 −0.0042 −0.0134 | 6.58 | 30.902 | 11 |
| 95 | F 37 | −0.0064 0.0149 0.0118 | 1.45 | 7.836 | 11 |
| 96 | F 37 | −0.0151 −0.0072 0.0110 | 2.24 | 10.993 | 11 |
| 97 | F 41 | −0.0142 −0.0042 −0.0134 | 1.95 | 9.602 | 11 |
| 98 | F 41 | −0.0064 0.0149 0.0118 | 2.91 | 14.406 | 11 |
| 99 | F 41 | −0.0151 −0.0072 0.0110 | 0.95 | 4.997 | 10 |
| 100 | F 45 | −0.0142 −0.0042 −0.0134 | 3.37 | 15.983 | 11 |
| 101 | F 45 | −0.0064 0.0149 0.0118 | 1.55 | 7.706 | 10 |
| 102 | F 45 | −0.0151 −0.0072 0.0110 | 3.04 | 14.695 | 11 |
| 103 | F 49 | −0.0142 −0.0042 −0.0134 | 0.94 | 5.464 | 11 |
| 104 | F 49 | −0.0064 0.0149 0.0118 | 3.56 | 19.469 | 11 |
| 105 | F 49 | −0.0151 −0.0072 0.0110 | 4.18 | 25.197 | 11 |
| 106 | F 53 | −0.0142 −0.0042 −0.0134 | 2.91 | 14.643 | 10 |
| 107 | F 53 | −0.0064 0.0149 0.0118 | 5.21 | 25.504 | 11 |
| 108 | F 53 | −0.0151 −0.0072 0.0110 | 1.12 | 6.338 | 11 |
| 109 | F 57 | −0.0142 −0.0042 −0.0134 | 2.09 | 10.342 | 11 |
| 110 | F 57 | −0.0064 0.0149 0.0118 | 7.64 | 38.891 | 11 |
| 111 | F 57 | −0.0151 −0.0072 0.0110 | 1.43 | 6.740 | 11 |
| 112 | F 61 | −0.0142 −0.0042 −0.0134 | 1.83 | 7.738 | 11 |
| 113 | F 61 | −0.0064 0.0149 0.0118 | 1.56 | 8.837 | 11 |
| 114 | F 61 | −0.0151 −0.0072 0.0110 | 5.63 | 24.452 | 40 |
| 115 | F 65 | −0.0142 −0.0042 −0.0134 | 5.11 | 28.118 | 11 |
| 116 | F 65 | −0.0064 0.0149 0.0118 | 5.31 | 23.645 | 11 |
| 117 | F 65 | −0.0151 −0.0072 0.0110 | 1.26 | 6.064 | 11 |
| 118 | F 69 | −0.0142 −0.0042 −0.0134 | 2.83 | 14.803 | 11 |
| 119 | F 69 | −0.0064 0.0149 0.0118 | 1.12 | 5.280 | 10 |
| 120 | F 69 | −0.0151 −0.0072 0.0110 | 2.83 | 13.955 | 11 |
| 121 | F 73 | −0.0142 −0.0042 −0.0134 | 1.04 | 5.375 | 11 |
| 122 | F 73 | −0.0064 0.0149 0.0118 | 0.89 | 4.345 | 11 |
| 123 | F 73 | −0.0151 −0.0072 0.0110 | 2.16 | 9.923 | 11 |
| 124 | F 77 | −0.0142 −0.0042 −0.0134 | 2.72 | 13.265 | 11 |
| 125 | F 77 | −0.0064 0.0149 0.0118 | 1.82 | 8.869 | 11 |
| 126 | F 77 | −0.0151 −0.0072 0.0110 | 1.98 | 9.183 | 11 |
| 127 | Na 81 | −0.0142 −0.0042 −0.0134 | 0.46 | 3.585 | 11 |
| 128 | Na 81 | −0.0064 0.0149 0.0118 | 0.51 | 1.750 | 11 |
| 129 | Na 81 | −0.0151 −0.0072 0.0110 | 0.48 | 3.216 | 10 |
| 130 | Sb 85 | −0.0142 −0.0042 −0.0134 | 2.65 | 13.741 | 11 |
| 131 | Sb 85 | −0.0064 0.0149 0.0118 | 2.34 | 12.174 | 10 |
| 132 | Sb 85 | −0.0151 −0.0072 0.0110 | 3.37 | 17.103 | 10 |

## The run that the report quotes

```
DAV:   5    -0.672252124398E+03   -0.17696E-02   -0.12441E-02  1464   0.984E-01    0.245E-01
DAV:   6    -0.672251022343E+03    0.11021E-02   -0.49147E-03  1464   0.657E-01    0.801E-02
DAV:   7    -0.672251034883E+03   -0.12540E-04   -0.74751E-04  1480   0.118E-01    0.554E-02
DAV:   8    -0.672250974684E+03    0.60199E-04   -0.14955E-04  1448   0.673E-02    0.241E-02
DAV:   9    -0.672250957408E+03    0.17276E-04   -0.60176E-06   648   0.307E-02    0.803E-03
DAV:  10    -0.672250943287E+03    0.14120E-04   -0.37156E-06   624   0.272E-02    0.307E-03
DAV:  11    -0.672250942961E+03    0.32662E-06   -0.22319E-06   600   0.193E-02
   1 F= -.67225094E+03 E0= -.67225094E+03  d E =-.151995E-38
```

```
  FREE ENERGIE OF THE ION-ELECTRON SYSTEM (eV)
  ---------------------------------------------------
  free  energy   TOTEN  =      -672.25094296 eV

  energy  without entropy=     -672.25094296  energy(sigma->0) =     -672.25094296
 POSITION                                       TOTAL-FORCE (eV/Angst)
 -----------------------------------------------------------------------------------
      8.64162     -0.94303     -1.89852        -0.003779     -0.004856      0.004353
      8.28894     -2.92607     -8.32335         0.002740     -0.001329      0.013568
     14.78184     -2.89249     -8.30401         0.006573      0.001735     -0.004055
      2.14872     -0.97661     -1.91785         0.005268     -0.021982     -0.009634
      6.88721     -6.16265     -5.83108         0.692512      0.055136      0.598036
      9.89449      1.98561      0.61615        -0.000944     -0.004452     -0.005487
      9.54181      0.00257     -5.80868        -0.001971     -0.005577     -0.001625
     16.03471      0.03615     -5.78935        -0.004891     -0.002189     -0.001881
     11.28108     -1.51133     -1.19730         0.004476      0.011964      0.000618
     10.92841     -3.49437     -7.62212         0.002190     -0.013169      0.005721
     13.92145      4.64970     -1.18830        -0.003382     -0.008679     -0.005845
      4.78818     -1.54491     -1.21663         0.018959     -0.012757      0.008451
      9.92056     -4.57970     -3.79724        -0.022289     -0.013619     -0.018152
      6.06803      1.54775     -3.80758        -0.001510     -0.007527      0.000535
     12.56092      1.58133     -3.78824        -0.000449     -0.000024     -0.001207
      3.42766     -4.61328     -3.81657        -0.000756      0.006119      0.005573
      8.35345     -3.91246     -0.16102        -0.006262      0.002296      0.002678
      8.00077     -5.89549     -6.58584        -0.157217     -0.031340     -0.011122
     10.99382      2.24857     -0.15202        -0.009877      0.002975      0.003849
     10.64114      0.26553     -6.57684        -0.008952      0.004297      0.002376
     10.97682     -3.61535     -3.76052         0.019372      0.009907      0.007041
      7.12429      2.51210     -3.77085         0.011139      0.006476      0.002824
     13.61719      2.54567     -3.75152         0.011467      0.003537      0.004070
      4.48392     -3.64893     -3.77985         0.003076      0.003073      0.003772
      9.51051     -4.87884     -2.52176        -0.005553      0.000827      0.009136
      5.65797      1.24861     -2.53209        -0.010789      0.000043     -0.000784
     12.15087      1.28219     -2.51276        -0.010145      0.000112      0.001801
     11.79820     -0.70085     -8.93758        -0.009783     -0.000283     -0.000370
     14.29995     -1.79462     -8.95609        -0.004149      0.003455      0.001621
      8.51240      2.13787      3.87423        -0.001337      0.008806      0.004711
      8.15973      0.15484     -2.55060        -0.000684      0.004418     -0.002350
     14.65262      0.18841     -2.53127        -0.002057      0.004695     -0.003794
      8.25889     -1.03621     -0.61536         0.004225      0.011216      0.000023
      7.90621     -3.01924     -7.04018         0.002849      0.012492     -0.003760
     14.39911     -2.98566     -7.02085         0.002660      0.011673      0.002659
      1.76599     -1.06978     -0.63469         0.003461      0.021514      0.005383
     14.96445     -0.35572     -6.55362         0.011554      0.005250      0.011442
      5.83119     -6.55033     -6.58195        -0.355062     -0.126325     -0.261344
      8.82423      1.59373     -0.14813         0.011790      0.005370      0.011497
      8.47155     -0.38930     -6.57295         0.010961      0.005814      0.010493
      6.44026     -4.76483     -5.25993        -0.045667      0.006780     -0.022075
      9.43331      3.37923      1.17389         0.001760      0.000028      0.009351
      9.08063      1.39619     -5.25093         0.001225     -0.001866      0.002955
      6.79294     -2.78180      1.16489         0.001749     -0.004656      0.003547
     10.17279     -0.72393     -1.94614         0.014518     -0.000953      0.004390
      9.82012     -2.70696     -8.37096         0.009321      0.002895      0.001404
     16.31302     -2.67338     -8.35163         0.012295      0.000152      0.006708
      3.67989     -0.75750     -1.96547         0.001253      0.007189      0.002596
     12.26643     -1.70004     -2.15954        -0.026962     -0.015696      0.024467
     11.91376     -3.68307     -8.58436        -0.025617     -0.011867      0.020846
     14.90680      4.46099     -2.15054        -0.024519     -0.011852      0.024546
      5.77353     -1.73362     -2.17887        -0.031933     -0.009887      0.025232
      8.46303     -2.12755     -2.61093         0.002453     -0.011039      0.005895
      8.11035     -4.11059     -9.03576        -0.003096     -0.017593     -0.000387
     11.10339      4.03348     -2.60194        -0.003562     -0.018087      0.003864
      1.97013     -2.16113     -2.63027         0.001079     -0.007382      0.008128
      6.74785      2.46151      1.85397         0.009555      0.006873      0.004881
      6.39518      0.47848     -4.57086         0.003583      0.003621     -0.000740
     12.88808      0.51206     -4.55153         0.004015      0.001673     -0.001425
      3.75481     -5.68255     -4.57986         0.006556     -0.004473     -0.008263
     10.71176     -2.67360     -0.79623         0.025343      0.019523     -0.007545
     10.35909     -4.65664     -7.22106         0.023361      0.035335     -0.012655
     13.35213      3.48743     -0.78723         0.022913      0.032971     -0.010503
      4.21887     -2.70718     -0.81556         0.019561      0.034217     -0.012359
     11.67785     -0.67183     -0.20873        -0.004550     -0.023454     -0.026500
     11.32517     -2.65486     -6.63356        -0.001942     -0.017714     -0.023170
     14.31821      5.48920     -0.19973         0.000832     -0.015915     -0.021121
      5.18495     -0.70540     -0.22806        -0.006908     -0.022305     -0.027680
      3.65858      1.19725      1.68655        -0.121175      0.115220     -0.260036
     10.15148      1.23083      1.70588        -0.003273     -0.000329     -0.002877
      9.79880     -0.75221     -4.71895        -0.002719      0.000726     -0.005798
     16.29170     -0.71863     -4.69961        -0.002146     -0.000409     -0.005765
      6.67157     -2.18129     -4.70686         0.004632      0.008220     -0.008100
     13.16447     -2.14772     -4.68753         0.005865     -0.000216     -0.001931
      9.31194      3.97973     -4.69787         0.005914      0.009853     -0.013605
      7.02425     -0.19826      1.71796         0.007083      0.001088     -0.003544
      8.79403     -3.89479     -4.45995         0.009926      0.003007      0.005095
     11.78707      4.24927      1.97387        -0.000106      0.002487     -0.000656
     11.43439      2.26624     -4.45096         0.003647      0.000899     -0.002050
      9.14670     -1.91175      1.96487         0.007290     -0.000494     -0.001962
     10.42121     -4.93491     -0.10164        -0.038183     -0.014588     -0.007110
      6.56868      1.19254     -0.11197        -0.021950     -0.005600     -0.001454
     13.06158      1.22612     -0.09264        -0.010773     -0.009634     -0.006429
     12.70890     -0.75692     -6.51747        -0.011188     -0.009404     -0.008201
      6.81526     -3.64094     -3.52973        -0.001494     -0.028966     -0.026938
     13.30816     -3.60736     -3.51040        -0.002197      0.011963     -0.019784
      9.45562      2.52009     -3.52073        -0.003618      0.003084      0.008530
     15.94852      2.55367     -3.50140        -0.015586      0.007481     -0.002590
 -----------------------------------------------------------------------------------
    total drift:                               -0.032409     -0.012937     -0.017593
```

## Frequencies at the wave vectors that the supercell holds, in THz

(0.250, 0.500, −0.250): 0.41 1.45 1.58 1.78 1.90 2.17 2.31 2.44 2.63 2.76 2.84 3.09 3.13 3.22 3.38 3.45 3.67 3.78 3.90 4.17 4.40 4.78 5.26 5.39 5.83 6.22 6.43 6.62 7.04 7.86 8.42 8.89 9.87 10.39 10.85 11.29 11.52 12.34 13.49 14.01 14.68 14.82 15.22 15.43 15.49 15.56 15.63 16.41 16.59 16.96 19.15 19.70 21.03 21.99 24.57 25.36 26.13 28.22 31.17 33.40 34.16 35.08 36.10 36.67 37.92 38.42

(0.500, 0.000, 0.500): 0.89 1.56 1.66 1.80 1.86 2.00 2.18 2.47 2.51 2.72 2.89 3.11 3.21 3.28 3.38 3.69 3.69 3.81 3.84 4.18 4.28 4.98 5.25 5.62 5.93 6.00 6.59 6.71 7.25 7.88 8.40 8.95 9.87 10.38 10.83 11.28 11.54 12.34 13.44 14.11 14.67 14.77 15.31 15.40 15.51 15.56 15.77 16.47 16.78 17.34 19.22 19.72 20.98 21.95 24.60 25.59 26.71 27.93 31.03 33.17 33.88 34.85 36.72 37.15 37.63 37.95

Further known sources of error: the electrons' incomplete convergence; the phonons' missing dipole–dipole term.
